# More states and competing phases in DFT: BaCaPb4Br2O5

DFT here is VASP in r²SCAN+rVV10.

PbO, as DFT relaxed it:
P4/nmm (origin choice 1); a 3.985, b 3.985, c 5.025, α 90.0, β 90.0, γ 90.0
Pb 2c 0.500 0.000 0.236
O 2a 0.500 0.500 0.000
Pb has 4 O at 2.32 Å.

The relaxation of PbO on the coarser k-mesh, printed by the script:
step   energy/eV  volume/Å³  force/(eV/Å)  pressure/GPa  cycles
   1  -127.69711     84.921        0.1228        -0.824       8
   2   -127.7068     83.228        0.1306        -0.402      10
   3  -127.71627     79.609        0.0481         0.247      10
   4  -127.71657     79.813        0.0018         0.007      11

VASP's OSZICAR for PbO, on the final 6×6×5 k-mesh:
       N       E                     dE             d eps       ncg     rms          rms(c)
DAV:   1    -0.127782765928E+03   -0.12778E+03   -0.16720E+00  4128   0.115E+01    0.154E+00
DAV:   2    -0.127721828165E+03    0.60938E-01   -0.56727E-01  5248   0.476E+00    0.696E-01
DAV:   3    -0.127719608895E+03    0.22193E-02   -0.31322E-02  4032   0.145E+00    0.335E-01
DAV:   4    -0.127719691558E+03   -0.82663E-04   -0.67646E-03  4784   0.773E-01    0.940E-02
DAV:   5    -0.127719535563E+03    0.15599E-03   -0.10456E-03  4816   0.357E-01    0.335E-02
DAV:   6    -0.127719552171E+03   -0.16608E-04   -0.11076E-04  4112   0.795E-02    0.119E-02
DAV:   7    -0.127719550928E+03    0.12432E-05   -0.59169E-06  4224   0.252E-02    0.138E-03
DAV:   8    -0.127719551572E+03   -0.64420E-06   -0.41376E-07  2656   0.421E-03
   1 F= -.12771955E+03 E0= -.12771955E+03  d E =-.124709E-24

Pb, as DFT relaxed it:
Fm-3m; a 4.964, b 4.964, c 4.964, α 90.0, β 90.0, γ 90.0
Pb 4a 0.000 0.000 0.000
Pb has 12 neighbours at 3.51 Å.

The relaxation of Pb on the coarser k-mesh, printed by the script:
step  energy/eV  volume/Å³  force/(eV/Å)  pressure/GPa  cycles
   1  -55.58786     31.203             0        -0.808       9
   2   -55.5891     30.583             0         0.139      11

VASP's OSZICAR for Pb, on the final 12×12×12 k-mesh:
       N       E                     dE             d eps       ncg     rms          rms(c)
DAV:   1    -0.555651412972E+02   -0.55565E+02   -0.18930E-01  5248   0.622E+00    0.317E-01
DAV:   2    -0.555609638347E+02    0.41775E-02   -0.89609E-03  5456   0.135E+00    0.115E-01
DAV:   3    -0.555607632346E+02    0.20060E-03   -0.17773E-03  5664   0.576E-01    0.385E-02
DAV:   4    -0.555608408880E+02   -0.77653E-04   -0.15455E-04  5552   0.706E-02    0.472E-03
DAV:   5    -0.555608431652E+02   -0.22772E-05   -0.22818E-06  5616   0.123E-02    0.312E-03
DAV:   6    -0.555608467052E+02   -0.35400E-05   -0.87119E-07  5600   0.374E-03    0.788E-04
DAV:   7    -0.555608472469E+02   -0.54172E-06   -0.31835E-08  4720   0.218E-03    0.156E-04
DAV:   8    -0.555608471112E+02    0.13569E-06   -0.86593E-09  2912   0.586E-04
   1 F= -.55560847E+02 E0= -.55557669E+02  d E =-.635685E-02

Pb3Br2O2, as DFT relaxed it:
Pnma; a 12.247, b 5.888, c 9.817, α 90.0, β 90.0, γ 90.0
Pb 4c 0.078 0.250 0.080
Pb 4c 0.286 0.250 0.369
Pb 4c 0.558 0.250 0.788
Br 4c 0.369 0.250 0.076
Br 4c 0.811 0.250 0.804
O 8d 0.421 0.996 0.390
Pb has 4 or 6 Br/O at 2.24–3.44 Å.

The relaxation of Pb3Br2O2 on the coarser k-mesh, printed by the script:
step   energy/eV  volume/Å³  force/(eV/Å)  pressure/GPa  cycles
   1  -852.12764    734.931        0.1118        -0.699      11
   2   -852.1704    720.323         0.113        -0.245      11
   3  -852.20917     713.88         0.028         -0.01      12
   4  -852.63431     713.88        0.1051         -0.27      11
   5  -852.63788    699.692        0.0987         0.253      12
   6  -852.67208    705.068        0.0168         0.059      12
   7  -852.67352    707.879        0.0084        -0.025      12

VASP's OSZICAR for Pb3Br2O2, on the final 4×3×2 k-mesh:
       N       E                     dE             d eps       ncg     rms          rms(c)
DAV:   1    -0.853093830175E+03   -0.85309E+03   -0.45329E+00  5192   0.171E+01    0.378E+00
DAV:   2    -0.852643149072E+03    0.45068E+00   -0.11258E+00  6376   0.115E+01    0.922E-01
DAV:   3    -0.852675737878E+03   -0.32589E-01   -0.40883E-01  7208   0.244E+00    0.808E-01
DAV:   4    -0.852686312720E+03   -0.10575E-01   -0.81423E-02  7280   0.302E+00    0.691E-01
DAV:   5    -0.852672930076E+03    0.13383E-01   -0.28016E-02  6984   0.155E+00    0.138E-01
DAV:   6    -0.852673659761E+03   -0.72969E-03   -0.12547E-02  7544   0.474E-01    0.112E-01
DAV:   7    -0.852673548403E+03    0.11136E-03   -0.74436E-04  6472   0.209E-01    0.514E-02
DAV:   8    -0.852673526762E+03    0.21640E-04   -0.19466E-04  6088   0.681E-02    0.116E-02
DAV:   9    -0.852673527157E+03   -0.39468E-06   -0.28238E-05  3776   0.339E-02
   1 F= -.85267353E+03 E0= -.85267353E+03  d E =-.322024-103
